# The study of a defect in HSE06 for F2-1: Ge2Bi3Sb3F32

Its self-consistent runs, the preliminary ones and those for corrections included. Energies and band edges depend on the cutoff and k-points, and different programs and functionals share no zero. A gap that is reported also takes in k-points off these meshes
| Program | Functional | Cutoff (eV) | Cell | Å³/atom | k-points | Energy (eV) | Band edges on its mesh (eV) | Pressure (GPa) | Largest force (eV/Å) |
| --- | --- | --- | --- | --- | --- | --- | --- | --- | --- |
| Our DFT code | r2scan+rvv10 | 500 | Bi3Ge2Sb3F32 | 14.734 | 14 | −91227.74841 | 1.0294 6.3446 | −0.536 | 0.1988 |
| Our DFT code | r2scan+rvv10 | 500 | Bi3Ge2Sb3F32 | 14.442 | 14 | −91227.77769 | 1.2730 6.6147 | −0.001 | 0.0018 |
| Our DFT code | r2scan+rvv10 | 500 | Bi3Ge2Sb3F32 | 14.442 | 42 | −91227.77773 | 1.2775 6.5742 | −0.000 | 0.0018 |
| Our DFT code | r2scan (the frozen core as stored) | 500 | Bi3Ge2Sb3F32 | 14.442 | 14 | −91257.17536 | 1.2756 6.6388 | 0.909 | 0.0321 |
| Our DFT code | r2scan (the frozen core as stored) | 500 | Bi3Ge2Sb3F32 | 14.442 | 42 | −91257.17540 | 1.2800 6.6002 | 0.909 | 0.0321 |
| Our DFT code | r2scan (the frozen core as stored) | 500 | Bi3Ge2Sb3F32 | 14.442 | 42 | −91257.17540 | 1.2800 6.6002 |  |  |
| Our DFT code | hse06 (the frozen core as stored) | 500 | Bi3Ge2Sb3F32 | 14.442 | 7 | −91123.30458 | 0.5539 6.8963 |  |  |
| Our DFT code | r2scan (the frozen core as stored) | 500 | Bi3Ge2Sb3F32 | 14.442 | 19 | −91257.17546 | 1.2756 6.6222 | 0.909 | 0.0321 |
| VASP | r2scan | 420 | Bi3Ge2Sb3F32 | 14.442 | 19 | −481.35812 |  | −4.458 | 0.6941 |
| VASP | r2scan+rvv10 | 420 | Bi3Ge2Sb3F32 | 14.442 | 19 | −471.58576 |  | −5.257 | 0.7309 |
| Our DFT code | r2scan | 500 | Bi3Ge2Sb3F32 | 14.442 | 14 | −91257.19602 | 1.2759 6.6400 | 0.910 | 0.0259 |
| Our DFT code | r2scan | 500 | Bi3Ge2Sb3F32 | 14.442 | 42 | −91257.19606 | 1.2804 6.6015 | 0.910 | 0.0259 |
| Our DFT code | r2scan | 500 | Bi3Ge2Sb3F32 | 14.442 | 14 | −91257.19602 | 1.2759 6.6400 |  |  |

Its other runs
| Program | Run | Functional | Cutoff or basis | Atoms | k-mesh | Charge | Energy (eV) | Levels round the gap (eV) |
| --- | --- | --- | --- | --- | --- | --- | --- | --- |
| VASP | supercell | pbesol | 300 eV | 120 | one point |  | −574.92841 | −1.062 −1.052 3.142 3.264 |
| VASP | supercell | pbesol | 300 eV | 120 | one point | -1 | −575.84752 | −1.136 −1.109 3.037 3.167 |
| VASP | supercell | pbesol | 300 eV | 120 | one point | -1 | −575.63862 | −1.115 −1.073 3.042 3.163 |
| VASP | supercell | pbesol | 300 eV | 120 | one point | -1 | −575.81030 | −1.016 −0.970 3.038 3.175 |
| VASP | supercell | pbesol | 300 eV | 120 | one point | +1 | −573.39491 | −1.294 −1.282 −1.276 3.003 |
| VASP | supercell | pbesol | 300 eV | 120 | one point | +1 | −572.83510 | −1.093 −1.051 −0.839 2.913 |
| VASP | supercell | pbesol | 300 eV | 120 | one point | -1 | −575.82699 | −1.141 −1.117 3.051 3.176 |
| VASP | supercell | pbesol | 300 eV | 120 | one point |  | −574.66249 | −1.280 −1.272 3.023 3.156; −1.230 −1.224 −1.215 3.029 |
| VASP | supercell | pbesol | 300 eV | 120 | one point |  | −574.47196 | −1.137 −1.124 2.983 3.129; −1.135 −1.120 −0.999 2.985 |
| VASP | supercell | pbesol | 300 eV | 120 | one point |  | −574.66389 | −1.283 −1.273 3.027 3.159; −1.236 −1.228 −1.219 3.033 |
| VASP | supercell | r2scan+rvv10 | 420 eV | 120 | one point |  | −1414.74560 | −1.787 −1.778 3.427 3.560 |
| VASP | supercell | r2scan+rvv10 | 420 eV | 120 | one point | -1 | −1367.07105 | −1.867 −1.846 3.316 3.467 |
| VASP | supercell | r2scan+rvv10 | 420 eV | 120 | one point | +1 | −1362.65516 | −1.804 −1.764 −1.264 3.164 |
| VASP | supercell | r2scan+rvv10 | 420 eV | 120 | one point |  | −1365.04878 | −1.856 −1.845 3.240 3.426; −1.856 −1.845 −1.398 3.241 |
